# Thermal expansion and heat capacity: NaZn2AsSe, polymorph F2-2

The nominal charges in NaZn2AsSe are Na +1, Zn +2, As -3 and Se -2.

Thermal expansion and heat capacity of polymorph F2-2, from harmonic phonons in the learned potential
| At 300 K | Value | Error bar | The bar covers |
| --- | --- | --- | --- |
| Volume expansion, first order (10⁻⁶/K) | 50.3 | ±6.0 | supercell, mesh and strain; the two theories; the overall force ratio to DFT |
| Volume expansion, quasi-harmonic over volume (10⁻⁶/K) | 54.2 | ±6.3 | the two theories; the fit's range; the overall force ratio to DFT |
| Grüneisen parameter, αBV/Cv | 1.12 | ±0.10 | supercell, mesh and strain; the two theories; the overall force ratio to DFT |
| Cp (J/(K mol of atoms)) | 24.21 | ±0.10 | supercell, mesh and strain; the expansion's bar |
| Vibrational entropy (J/(K mol of atoms)) | 38.05 | ±0.61 | supercell, mesh and strain; the overall force ratio to DFT |
| Static bulk modulus (GPa) | 41.3 | ±2.0 | supercell, mesh and strain; the overall force ratio to DFT |
| Bulk modulus, quasi-harmonic over volume (GPa) | 38.3 | ±1.8 | the fit's range; the overall force ratio to DFT |
| Cp (J/(g K)) | 0.393 | ±0.002 | supercell, mesh and strain; the expansion's bar |
| Debye temperature of the hot limit, from the mean square frequency (K) | 294 | not calculated | nothing |

Linear expansion of F2-2 at 300 K, to first order (10⁻⁶/K)
| Run | Along a | Along b | Along c | Least principal value | Middle | Greatest |
| --- | --- | --- | --- | --- | --- | --- |
| Main | 10.9 | 10.9 | 28.5 | 10.9 | 10.9 | 28.6 |
| Repeated with other settings | 11.0 | 11.0 | 27.9 | 11.0 | 11.0 | 28.0 |

Against temperature
| T (K) | Volume expansion, first order (10⁻⁶/K) | Volume expansion, quasi-harmonic over volume (10⁻⁶/K) | Cp, first order (J/(g K)) | Bulk modulus, quasi-harmonic over volume (GPa) |
| --- | --- | --- | --- | --- |
| 100 | 36.0 | 37.1 | 0.285 | 40.1 |
| 200 | 47.5 | 49.9 | 0.370 | 39.2 |
| 300 | 50.3 | 54.2 | 0.393 | 38.3 |
| 400 | 51.3 | 56.8 | 0.404 | 37.3 |
| 600 | 52.1 | 61.0 | 0.415 | 35.3 |
| 900 | 52.4 | 67.5 | 0.425 | 32.2 |

Sources of the error bar on the first-order volume expansion of F2-2, added in quadrature
| Source | Arithmetic | Change (10⁻⁶/K) |
| --- | --- | --- |
| supercell, mesh and strain | 50.08 − 50.29 | −0.21 |
| the two theories | 54.20 − 50.29 | 3.91 |
| the overall force ratio to DFT | 50.29 × (1.05²/1.01 − 1) | 4.61 |

Limits and warnings
No bar covers anharmonicity beyond the quasi-harmonic level or the functional's error. The test against DFT enters only as overall ratios of the forces in a fixed cell, and strains nothing, so the potential's error can be far over these bars, most of all in the bulk modulus.
In F2-2 46% of the rms force at 600 K isn't harmonic, so its values at that temperature and above are rough.
No separate long-range electric term is added to the phonons, so the splitting of longitudinal from transverse optical modes is missing at Γ and rough near it.
Values above room temperature assume that the phase survives.

Wall time and hardware
The relaxation and the phonons at rest, under strain and at each volume, with their tests, in the learned potential, for F2-2 (30 atoms in the cell): 62 s on one H100 and 20 CPU cores, both shared with up to five other calculations.
